# A search for the first reaction for S1: Ba2AuF7

Its self-consistent runs, the preliminary ones and those for corrections included. Energies and band edges depend on the cutoff and k-points, and different programs and functionals share no zero
| Program | Functional | Cutoff (eV) | Cell | Å³/atom | k-points | Energy (eV) | Pressure (GPa) | Largest force (eV/Å) |
| --- | --- | --- | --- | --- | --- | --- | --- | --- |
| VASP | r2scan+rvv10 (spin) | 500 | Ba1F2 | 19.762 | 10 | −45.63153 |  | 0.0000 |
| VASP | r2scan+rvv10 | 600 | Ba1F2 | 19.520 | 8 | −45.62520 | 0.014 | 0.0000 |
| VASP | r2scan+rvv10 | 600 | Ba1F2 | 19.520 | 20 | −45.62528 | −0.003 | 0.0000 |
| VASP | r2scan+rvv10 (spin) | 500 | Ba2Au4F16 | 16.713 | 6 | −343.55286 |  | 0.1483 |
| VASP | r2scan+rvv10 | 600 | Ba2Au4F16 | 15.686 | 6 | −343.65658 | 0.003 | 0.0116 |
| VASP | r2scan+rvv10 | 600 | Ba2Au4F16 | 15.686 | 14 | −343.65633 | −0.092 | 0.0125 |
| VASP | r2scan+rvv10 (spin) | 500 | Ca10F5 | 28.522 | 6 | −161.09037 |  | 0.1513 |
| VASP | r2scan+rvv10 (spin) | 600 | Ca10F5 | 28.143 | 13 | −161.16097 | 0.002 | 0.0225 |
| VASP | r2scan+rvv10 | 500 | Ca10F5 | 28.143 | 21 | −160.84776 |  | 0.0875 |
| VASP | r2scan+rvv10 (spin) | 500 | Ca10F5 | 28.143 | 21 | −161.13123 |  | 0.0364 |
| VASP | r2scan+rvv10 (spin) | 600 | Ca10F5 | 28.143 | 36 | −161.15311 | −0.014 | 0.0392 |
| VASP | r2scan+rvv10 (spin) | 500 | Ca2F6 | 11.819 | 18 | −65.28829 |  | 0.0969 |
| VASP | r2scan+rvv10 (spin) | 600 | Ca2F6 | 11.754 | 32 | −65.27925 | −0.020 | 0.0066 |
| VASP | r2scan+rvv10 | 500 | Ca2F6 | 11.754 | 48 | −65.31796 |  | 0.0132 |
| VASP | r2scan+rvv10 (spin) | 500 | Ca2F6 | 11.754 | 48 | −65.28390 |  | 0.0110 |
| VASP | r2scan+rvv10 (spin) | 500 | Ca2F6 | 11.754 | 48 | −65.28541 |  | 0.0081 |
| VASP | r2scan+rvv10 (spin) | 500 | Ca2F6 | 11.754 | 48 | −65.31796 |  | 0.0141 |
| VASP | r2scan+rvv10 (spin) | 500 | Ca4F12 | 11.754 | 42 | −130.63603 |  | 0.0121 |
| VASP | r2scan+rvv10 (spin) | 500 | Ca2F6 | 11.754 | 53 | −65.28646 |  | 0.0108 |
| VASP | r2scan+rvv10 (spin) | 500 | Ca4F12 | 11.754 | 28 | −130.64431 |  | 0.0169 |
| VASP | r2scan+rvv10 | 600 | Ca2F6 | 11.754 | 138 | −65.28955 | −0.598 | 0.0094 |
| VASP | r2scan+rvv10 (spin) | 500 | Ca1F2 | 13.533 | 10 | −30.16720 |  | 0.0000 |
| VASP | r2scan+rvv10 | 600 | Ca1F2 | 13.219 | 8 | −30.17696 | 0.033 | 0.0000 |
| VASP | r2scan+rvv10 | 600 | Ca1F2 | 13.219 | 29 | −30.17707 | 0.015 | 0.0000 |
| VASP | r2scan+rvv10 (spin) | 500 | Ca4F8 | 12.305 | 12 | −120.42224 |  | 0.0464 |
| VASP | r2scan+rvv10 | 600 | Ca4F8 | 12.062 | 10 | −120.42164 | −0.067 | 0.0078 |
| VASP | r2scan+rvv10 | 600 | Ca4F8 | 12.062 | 36 | −120.42181 | −0.010 | 0.0057 |
| VASP | r2scan+rvv10 (spin) | 500 | Ca2F4 | 15.940 | 12 | −59.77253 |  | 0.0643 |
| VASP | r2scan+rvv10 | 600 | Ca2F4 | 15.615 | 9 | −59.76114 | 0.025 | 0.0021 |
| VASP | r2scan+rvv10 | 600 | Ca2F4 | 15.615 | 33 | −59.76117 | −0.000 | 0.0021 |
| VASP | r2scan+rvv10 (spin) | 500 | Ba2Ca1F6 | 17.540 | 12 | −121.04410 |  | 0.0360 |
| VASP | r2scan+rvv10 | 600 | Ba2Ca1F6 | 17.303 | 8 | −121.04407 | −0.062 | 0.0050 |
| VASP | r2scan+rvv10 | 600 | Ba2Ca1F6 | 17.303 | 30 | −121.04404 | −0.035 | 0.0046 |
| VASP | r2scan+rvv10 (spin) | 500 | Ba4Ca1F10 | 18.411 | 6 | −212.23378 |  | 0.0200 |
| VASP | r2scan+rvv10 | 600 | Ba4Ca1F10 | 18.156 | 6 | −212.22499 | −0.080 | 0.0006 |
| VASP | r2scan+rvv10 | 600 | Ba4Ca1F10 | 18.156 | 18 | −212.22522 | −0.022 | 0.0011 |
| VASP | r2scan+rvv10 (spin) | 500 | Ba3Ca1F8 | 18.069 | 6 | −166.60802 |  | 0.0267 |
| VASP | r2scan+rvv10 | 600 | Ba3Ca1F8 | 17.818 | 5 | −166.60573 | 0.010 | 0.0002 |
| VASP | r2scan+rvv10 | 600 | Ba3Ca1F8 | 17.818 | 18 | −166.60568 | 0.009 | 0.0003 |
| VASP | r2scan+rvv10 (spin) | 500 | Ca2Au4F16 | 16.081 | 6 | −311.52425 |  | 0.0724 |
| VASP | r2scan+rvv10 | 600 | Ca2Au4F16 | 15.446 | 4 | −311.49485 | −0.040 | 0.0011 |
| VASP | r2scan+rvv10 | 600 | Ca2Au4F16 | 15.446 | 15 | −311.49600 | −0.105 | 0.0015 |
| VASP | r2scan+rvv10 (spin) | 500 | F8Ca2Ba2 | 17.681 | 10 | −150.66933 |  | 0.0560 |
| VASP | r2scan+rvv10 | 600 | F8Ca2Ba2 | 17.216 | 9 | −150.69074 | 0.001 | 0.0175 |
| VASP | r2scan+rvv10 | 600 | F8Ca2Ba2 | 17.216 | 30 | −150.69139 | −0.008 | 0.0171 |
